# Excerpts of the DFT runs: BaTi12Zn4

Calculated with VASP (r²SCAN+rVV10).

BaTi12Zn4 is treated as an alloy, with no charges.

VASP, the last line of OSZICAR for every state that had DFT:
polymorph F1, state F1-1, 34 atoms: 1 F= -.48238221E+03 E0= -.48229138E+03  d E =-.181660E+00
    E0 / atoms = -482.29138 / 34 = -14.18504 eV
polymorph F1, state F1-64, 34 atoms: 1 F= -.48236578E+03 E0= -.48227241E+03  d E =-.186743E+00
    E0 / atoms = -482.27241 / 34 = -14.18448 eV
polymorph F2, state F2-1, 34 atoms: 1 F= -.48233571E+03 E0= -.48224259E+03  d E =-.186225E+00
    E0 / atoms = -482.24259 / 34 = -14.18361 eV
polymorph F3, state F3-1, 34 atoms: 1 F= -.48230570E+03 E0= -.48221238E+03  d E =-.186641E+00
    E0 / atoms = -482.21238 / 34 = -14.18272 eV
polymorph F2, state F2-92, 34 atoms: 1 F= -.48225645E+03 E0= -.48215948E+03  d E =-.193922E+00
    E0 / atoms = -482.15948 / 34 = -14.18116 eV
polymorph F3, state F3-62, 34 atoms: 1 F= -.48222060E+03 E0= -.48212561E+03  d E =-.189981E+00
    E0 / atoms = -482.12561 / 34 = -14.18017 eV
polymorph F2, state F2-141, 34 atoms: 1 F= -.48216150E+03 E0= -.48207102E+03  d E =-.180956E+00
    E0 / atoms = -482.07102 / 34 = -14.17856 eV
polymorph F2, state F2-239, 34 atoms: 1 F= -.48212413E+03 E0= -.48203275E+03  d E =-.182762E+00
    E0 / atoms = -482.03275 / 34 = -14.17743 eV
polymorph F1, state F1-275, 34 atoms: 1 F= -.48210381E+03 E0= -.48201509E+03  d E =-.177446E+00
    E0 / atoms = -482.01509 / 34 = -14.17691 eV
polymorph F1, state F1-100, 34 atoms: 1 F= -.48211130E+03 E0= -.48201323E+03  d E =-.196149E+00
    E0 / atoms = -482.01323 / 34 = -14.17686 eV
polymorph F3, state F3-211, 34 atoms: 1 F= -.48204606E+03 E0= -.48195705E+03  d E =-.178023E+00
    E0 / atoms = -481.95705 / 34 = -14.17521 eV
polymorph F1, state F1-736, 34 atoms: 1 F= -.48202345E+03 E0= -.48193987E+03  d E =-.167174E+00
    E0 / atoms = -481.93987 / 34 = -14.17470 eV
polymorph F3, state F3-99, 34 atoms: 1 F= -.48203487E+03 E0= -.48193570E+03  d E =-.198334E+00
    E0 / atoms = -481.93570 / 34 = -14.17458 eV
polymorph S112, state S112, 34 atoms: 1 F= -.48192943E+03 E0= -.48183266E+03  d E =-.193543E+00
    E0 / atoms = -481.83266 / 34 = -14.17155 eV
polymorph F3, state F3-439, 34 atoms: 1 F= -.48184419E+03 E0= -.48175431E+03  d E =-.179756E+00
    E0 / atoms = -481.75431 / 34 = -14.16924 eV
polymorph F2, state F2-459, 34 atoms: 1 F= -.48181920E+03 E0= -.48171960E+03  d E =-.199196E+00
    E0 / atoms = -481.71960 / 34 = -14.16822 eV
polymorph S688, state S688, 34 atoms: 1 F= -.48133890E+03 E0= -.48126110E+03  d E =-.155593E+00
    E0 / atoms = -481.26110 / 34 = -14.15474 eV
polymorph F1, state F1-SQS, 34 atoms: 1 F= -.47959567E+03 E0= -.47949067E+03  d E =-.209999E+00
    E0 / atoms = -479.49067 / 34 = -14.10267 eV
The same for the competing phases that are in no reaction up to 1200 K:
Zn (a lone atom), 1 atom: 1 F= -.68214207E+01 E0= -.68214207E+01  d E =-.700925E-14
    E0 / atoms = -6.82142 / 1 = -6.82142 eV

VASP's OSZICAR for state F1-64:
DAV:  12    -0.479455506520E+03   -0.37306E+01   -0.31895E+01 30304   0.157E+01    0.820E+00
DAV:  13    -0.483376333475E+03   -0.39208E+01   -0.18220E+01 30704   0.119E+01    0.113E+01
DAV:  14    -0.484472510857E+03   -0.10962E+01   -0.88336E+00 28528   0.885E+00    0.126E+01
DAV:  15    -0.482675170827E+03    0.17973E+01   -0.70511E+00 27880   0.816E+00    0.880E+00
DAV:  16    -0.481661833451E+03    0.10133E+01   -0.94632E+00 27752   0.917E+00    0.485E+00
DAV:  17    -0.482238283757E+03   -0.57645E+00   -0.55159E+00 30560   0.706E+00    0.487E+00
DAV:  18    -0.482325815660E+03   -0.87532E-01   -0.29106E+00 28888   0.435E+00    0.428E+00
DAV:  19    -0.482424363243E+03   -0.98548E-01   -0.18169E+00 29168   0.295E+00    0.379E+00
DAV:  20    -0.482528247407E+03   -0.10388E+00   -0.11222E+00 31320   0.187E+00    0.377E+00
DAV:  21    -0.482642650249E+03   -0.11440E+00   -0.75099E-01 26708   0.192E+00    0.398E+00
DAV:  22    -0.483096178445E+03   -0.45353E+00   -0.20758E+00 27160   0.437E+00    0.456E+00
DAV:  23    -0.483363219985E+03   -0.26704E+00   -0.10128E+00 28820   0.333E+00    0.495E+00
DAV:  24    -0.483399550106E+03   -0.36330E-01   -0.38681E-01 31056   0.166E+00    0.503E+00
DAV:  25    -0.483402956736E+03   -0.34066E-02   -0.20590E-01 32128   0.792E-01    0.506E+00
DAV:  26    -0.483741189324E+03   -0.33823E+00   -0.24588E-01 26584   0.175E+00    0.552E+00
DAV:  27    -0.483506816229E+03    0.23437E+00   -0.12931E-01 27928   0.153E+00    0.529E+00
DAV:  28    -0.483277330788E+03    0.22949E+00   -0.12080E-01 25936   0.164E+00    0.483E+00
DAV:  29    -0.483390685573E+03   -0.11335E+00   -0.40410E-02 28700   0.705E-01    0.498E+00
DAV:  30    -0.483068170747E+03    0.32251E+00   -0.97799E-02 26048   0.179E+00    0.447E+00
DAV:  31    -0.482343791747E+03    0.72438E+00   -0.26132E+00 26608   0.585E+00    0.226E+00
DAV:  32    -0.482449335266E+03   -0.10554E+00   -0.47286E-01 28008   0.315E+00    0.234E+00
DAV:  33    -0.482489456596E+03   -0.40121E-01   -0.12231E-01 30592   0.151E+00    0.261E+00
DAV:  34    -0.482498548097E+03   -0.90915E-02   -0.37395E-02 31104   0.654E-01    0.269E+00
DAV:  35    -0.482490573490E+03    0.79746E-02   -0.15729E-02 29480   0.434E-01    0.262E+00
DAV:  36    -0.482515251925E+03   -0.24678E-01   -0.55901E-02 26144   0.112E+00    0.276E+00
DAV:  37    -0.482443036298E+03    0.72216E-01   -0.12763E-01 29472   0.231E+00    0.195E+00
DAV:  38    -0.482391560597E+03    0.51476E-01   -0.11740E-01 27632   0.196E+00    0.127E+00
DAV:  39    -0.482373013216E+03    0.18547E-01   -0.54966E-02 29784   0.133E+00    0.850E-01
DAV:  40    -0.482367305245E+03    0.57080E-02   -0.33918E-02 28424   0.105E+00    0.543E-01
DAV:  41    -0.482367301260E+03    0.39849E-05   -0.20198E-02 31064   0.865E-01    0.354E-01
DAV:  42    -0.482366992541E+03    0.30872E-03   -0.83541E-03 29640   0.462E-01    0.310E-01
DAV:  43    -0.482366492619E+03    0.49992E-03   -0.57628E-03 29096   0.325E-01    0.336E-01
DAV:  44    -0.482367069093E+03   -0.57647E-03   -0.42489E-03 28848   0.305E-01    0.380E-01
DAV:  45    -0.482366236296E+03    0.83280E-03   -0.31108E-03 27776   0.353E-01    0.321E-01
DAV:  46    -0.482366958355E+03   -0.72206E-03   -0.29713E-03 28968   0.251E-01    0.329E-01
DAV:  47    -0.482366135546E+03    0.82281E-03   -0.29601E-03 26008   0.316E-01    0.314E-01
DAV:  48    -0.482365865768E+03    0.26978E-03   -0.60378E-04 27296   0.171E-01    0.282E-01
DAV:  49    -0.482365892092E+03   -0.26324E-04   -0.20963E-04 23376   0.790E-02    0.281E-01
DAV:  50    -0.482365807863E+03    0.84229E-04   -0.18195E-04 21256   0.778E-02    0.270E-01
DAV:  51    -0.482365800075E+03    0.77885E-05   -0.11833E-04 18984   0.630E-02    0.264E-01
DAV:  52    -0.482367459202E+03   -0.16591E-02   -0.44216E-03 27656   0.349E-01    0.371E-01
DAV:  53    -0.482366752685E+03    0.70652E-03   -0.12559E-03 27608   0.240E-01    0.354E-01
DAV:  54    -0.482366353407E+03    0.39928E-03   -0.63806E-04 23344   0.111E-01    0.331E-01
DAV:  55    -0.482366020778E+03    0.33263E-03   -0.99975E-04 27384   0.133E-01    0.302E-01
DAV:  56    -0.482366046179E+03   -0.25401E-04   -0.22799E-04 24128   0.646E-02    0.297E-01
DAV:  57    -0.482365998187E+03    0.47993E-04   -0.23677E-04 21200   0.707E-02    0.286E-01
DAV:  58    -0.482366045058E+03   -0.46871E-04   -0.66952E-05 16832   0.678E-02    0.291E-01
DAV:  59    -0.482365989483E+03    0.55575E-04   -0.79287E-05 19136   0.565E-02    0.281E-01
DAV:  60    -0.482366011925E+03   -0.22442E-04   -0.65041E-05 17152   0.520E-02    0.282E-01
DAV:  61    -0.482365923290E+03    0.88635E-04   -0.42657E-04 22032   0.133E-01    0.264E-01
DAV:  62    -0.482366142345E+03   -0.21905E-03   -0.10613E-03 27688   0.157E-01    0.238E-01
DAV:  63    -0.482365879305E+03    0.26304E-03   -0.55155E-04 24712   0.169E-01    0.236E-01
DAV:  64    -0.482366061323E+03   -0.18202E-03   -0.15612E-04 19384   0.715E-02    0.236E-01
DAV:  65    -0.482366146521E+03   -0.85198E-04   -0.13410E-04 21272   0.532E-02    0.235E-01
DAV:  66    -0.482366259873E+03   -0.11335E-03   -0.10210E-04 17520   0.543E-02    0.235E-01
DAV:  67    -0.482365696327E+03    0.56355E-03   -0.14017E-03 26392   0.213E-01    0.179E-01
DAV:  68    -0.482365755647E+03   -0.59320E-04   -0.35226E-04 23648   0.120E-01    0.153E-01
DAV:  69    -0.482365781234E+03   -0.25587E-04   -0.19518E-04 24104   0.724E-02    0.110E-01
DAV:  70    -0.482365782806E+03   -0.15722E-05   -0.68926E-05 18528   0.631E-02
   1 F= -.48236578E+03 E0= -.48227241E+03  d E =-.186743E+00

VASP's OUTCAR for state F1-64, positions and forces, with the atoms in the order Ti Ti Ti Ti Ti Ti Ti Ti Ti Ti Ti Ti Ti Ti Ti Ti Ti Ti Ti Ti Ti Ti Ti Ti Zn Zn Zn Zn Zn Zn Zn Zn Ba Ba:
 POSITION                                       TOTAL-FORCE (eV/Angst)
 -----------------------------------------------------------------------------------
     -2.03190      2.03231      0.00000         0.000000     -0.000000     -0.000000
     -2.03190     -0.00000     -5.94293        -0.000376     -0.000000      0.019571
     -2.03190     -0.00000    -13.73099         0.000309      0.000000      0.019261
      0.00000     -0.00000    -26.90105        -0.000200      0.000000      0.016311
      0.00000      2.03231    -28.95814         0.000036     -0.000000     -0.017721
      0.00000      2.03231    -32.70556         0.000376     -0.000000     -0.019571
      0.00000     -0.00000    -34.68992        -0.000159     -0.000000     -0.005554
     -2.03190     -0.00000     -9.69035        -0.000036     -0.000000      0.017721
     -2.03190      2.03231     -3.95857         0.000159      0.000000      0.005554
     -2.03190      2.03231    -11.74744         0.000200      0.000000     -0.016311
     -0.00000      2.03231    -24.91750        -0.000309     -0.000000     -0.019261
     -2.03190      0.00000    -36.75180         0.000877      0.000000     -0.006992
      0.00000      0.00000      0.00000         0.000000     -0.000000      0.000000
      0.00000      2.03231     -5.92069        -0.000104      0.000000      0.000584
      0.00000      2.03231    -13.73450         0.000337      0.000000      0.021285
     -2.03190      2.03231    -26.92039         0.000746      0.000000      0.021963
     -2.03190      0.00000    -28.95647        -0.000100     -0.000000     -0.011506
     -2.03190      0.00000    -32.72780         0.000104     -0.000000     -0.000584
     -2.03190      2.03231    -34.68900        -0.000070     -0.000000     -0.005311
      0.00000      2.03231     -1.89669        -0.000877      0.000000      0.006992
      0.00000      2.03231     -9.69202         0.000100     -0.000000      0.011506
      0.00000     -0.00000     -3.95949         0.000070      0.000000      0.005311
     -0.00000      0.00000    -11.72810        -0.000746     -0.000000     -0.021963
     -2.03190      0.00000    -24.91399        -0.000337     -0.000000     -0.021285
      0.00000     -0.00000    -30.83231         0.002190     -0.000000     -0.002246
     -0.00000      2.03231    -36.67950         0.002784      0.000000      0.000057
     -2.03190      2.03231     -7.81618        -0.002190      0.000000      0.002246
     -2.03190      0.00000     -1.96899        -0.002784     -0.000000     -0.000057
     -2.03190      2.03231    -30.83471         0.002153      0.000000      0.002538
     -0.00000      0.00000     -7.81378        -0.002153     -0.000000     -0.002538
     -0.00000     -0.00000    -15.55486        -0.001777     -0.000000     -0.059129
     -2.03190      2.03231    -23.09363         0.001777      0.000000      0.059129
     -2.03190      2.03231    -17.34482        -0.000033      0.000000      0.016479
      0.00000     -0.00000    -21.30367         0.000033     -0.000000     -0.016479
 -----------------------------------------------------------------------------------
    total drift:                               -0.000000      0.000000      0.000000
